# Thermodynamic integration for CuCl: Mn2Zn3Cu2Ni2Cl18

Its self-consistent runs, the preliminary ones and those for corrections included. Energies and band edges depend on the program, functional, cutoff and k-points. VASP's pressures are less well converged than its energies
| Program | Functional | Cutoff (eV) | Cell | Å³/atom | k-points | Energy (eV) | Pressure (GPa) | Largest force (eV/Å) |
| --- | --- | --- | --- | --- | --- | --- | --- | --- |
| VASP | r2scan+rvv10 | 600 | Cu1Cl1 | 18.832 | 29 | −17.42707 | 0.036 | 0.0000 |
| VASP | r2scan+rvv10 | 600 | Cu8Cl8 | 20.289 | 14 | −137.68142 | −1.561 | 1.2985 |
| VASP | r2scan+rvv10 | 600 | Cu12Cl12 | 18.390 | 10 | −208.85453 | 1.260 | 0.8040 |
| VASP | r2scan+rvv10 | 600 | Cu12Cl12 | 24.969 | 10 | −204.68230 | −2.348 | 1.3423 |
| VASP | r2scan+rvv10 | 600 | Cu12Cl12 | 20.263 | 14 | −206.61491 | −0.342 | 3.9392 |
| VASP | r2scan+rvv10 | 600 | Cu8Cl8 | 21.554 | 14 | −137.63374 | −0.538 | 2.6368 |
| VASP | r2scan+rvv10 | 600 | Cu12Cl12 | 20.340 | 10 | −207.46534 | −0.105 | 1.2528 |
| VASP | r2scan+rvv10 | 600 | Cu12Cl12 | 20.737 | 10 | −206.81538 | −1.811 | 1.4596 |
| VASP | r2scan+rvv10 | 600 | Cu12Cl12 | 20.266 | 14 | −207.54436 | −1.478 | 1.3294 |
| VASP | r2scan+rvv10 | 600 | Cu8Cl8 | 19.884 | 14 | −138.13656 | −1.074 | 1.1374 |
| VASP | r2scan+rvv10 | 600 | Cu12Cl12 | 19.645 | 10 | −208.22753 | −1.588 | 0.8594 |
| VASP | r2scan+rvv10 | 600 | Cu12Cl12 | 18.889 | 10 | −209.06031 | −0.215 | 0.4862 |
| VASP | r2scan+rvv10 | 600 | Cu12Cl12 | 18.997 | 14 | −207.81728 | 0.727 | 1.1066 |
| VASP | r2scan+rvv10 | 600 | Cu8Cl8 | 18.533 | 14 | −138.98012 | 0.536 | 1.0379 |
| VASP | r2scan+rvv10 | 600 | Cu12Cl12 | 23.008 | 10 | −203.82749 | −1.025 | 2.3667 |
| VASP | r2scan+rvv10 | 600 | Cu12Cl12 | 20.481 | 10 | −207.85675 | −1.439 | 1.0740 |
| VASP | r2scan+rvv10 | 600 | Cu12Cl12 | 21.084 | 14 | −205.94057 | 1.084 | 1.8908 |
| VASP | r2scan+rvv10 | 600 | Cu8Cl8 | 20.329 | 14 | −137.40368 | −1.826 | 1.6897 |
| VASP | r2scan+rvv10 | 600 | Cu12Cl12 | 21.798 | 10 | −206.06378 | −1.654 | 1.8901 |
